# Phonons of BeBr2 in DFT: Be2VBr8

Calculated with VASP (r²SCAN+rVV10) and phonopy.

## The displacements

| Run | Atom | Displacement (Å) | Energy above the undisplaced cell (meV) | Restoring force over displacement (eV/Å²) | Electronic steps |
| --- | --- | --- | --- | --- | --- |
| 1 | Be 1 | 0.0163 −0.0102 −0.0055 | 1.24 | 6.517 | 10 |
| 2 | Be 1 | 0.0054 0.0102 0.0163 | 1.69 | 8.054 | 10 |
| 3 | Br 11 | 0.0163 −0.0102 −0.0055 | 0.99 | 2.505 | 10 |
| 4 | Br 11 | 0.0163 0.0102 −0.0055 | 1.77 | 9.131 | 10 |
| 5 | Br 11 | 0.0054 0.0102 0.0163 | 1.22 | 7.081 | 10 |
| 6 | Be 1 | −0.0163 0.0102 0.0055 | 1.43 | 6.853 | 10 |
| 7 | Be 1 | −0.0054 −0.0102 −0.0163 | 1.60 | 8.389 | 10 |
| 8 | Br 11 | −0.0163 0.0102 0.0055 | 0.01 | 2.492 | 10 |
| 9 | Br 11 | −0.0163 −0.0102 0.0055 | 1.78 | 8.626 | 10 |
| 10 | Br 11 | −0.0054 −0.0102 −0.0163 | 1.53 | 6.618 | 10 |

## The run that the report quotes

```
DAV:   4    -0.338727042625E+03   -0.17362E-03   -0.90309E-03   272   0.256E-01    0.182E-01
DAV:   5    -0.338727834015E+03   -0.79139E-03   -0.17547E-03   264   0.142E-01    0.118E-01
DAV:   6    -0.338727090957E+03    0.74306E-03   -0.16334E-03   256   0.999E-02    0.460E-02
DAV:   7    -0.338727097524E+03   -0.65669E-05   -0.40632E-04   272   0.458E-02    0.108E-02
DAV:   8    -0.338727101478E+03   -0.39540E-05   -0.87336E-06   256   0.994E-03    0.467E-03
DAV:   9    -0.338727104856E+03   -0.33779E-05   -0.15887E-06   176   0.350E-03    0.237E-03
DAV:  10    -0.338727105328E+03   -0.47177E-06   -0.81798E-07   160   0.263E-03
   1 F= -.33872711E+03 E0= -.33872711E+03  d E =-.554241E-18
```

```
  FREE ENERGIE OF THE ION-ELECTRON SYSTEM (eV)
  ---------------------------------------------------
  free  energy   TOTEN  =      -338.72710533 eV

  energy  without entropy=     -338.72710533  energy(sigma->0) =     -338.72710533
 POSITION                                       TOTAL-FORCE (eV/Angst)
 -----------------------------------------------------------------------------------
      8.25646     -0.01021      1.36590         0.039094      0.061526      0.149843
      2.75396      0.00000      1.38222        -0.000230     -0.007588     -0.000229
     13.76980     -0.00000     -4.14667         0.000445     -0.008942     -0.003333
     11.01584      5.18675      4.14667        -0.000132     -0.005586     -0.005229
      5.50792      5.18675      4.14667        -0.001598     -0.007109     -0.000051
      8.26188      0.00000      4.14667        -0.004130      0.012046     -0.025407
     11.01584      5.18675      1.38222         0.000814      0.007477      0.003243
     13.76981      0.00000     -1.38222         0.000173      0.004334      0.001489
      8.26188     -0.00000     -1.38222         0.013455      0.022369     -0.025195
      5.50792      5.18675      6.91112        -0.001124      0.007054     -0.001597
      7.06056     -1.20411      0.00000        -0.063557     -0.026675     -0.046838
      9.81452      3.98264     -2.76445        -0.013429      0.026183      0.000048
     15.32245      3.98264      2.76445        -0.013864      0.024663      0.004327
      9.81452      3.98264      2.76445        -0.013131      0.026026      0.000096
      4.30660      3.98264      2.76445        -0.013362      0.027095     -0.000300
     12.21716      6.39086      2.76445         0.013120     -0.027532      0.001191
     14.97112      1.20411     -0.00000         0.014411     -0.025217     -0.000146
      9.46320      1.20411     -0.00000         0.008843     -0.033267     -0.012181
      3.95528      1.20411     -0.00000         0.014623     -0.025665      0.000667
      9.46320      1.20411      5.52890         0.015973     -0.024481      0.004572
      9.81452      6.39086     -0.00000        -0.013864     -0.025647     -0.000742
     12.56849      1.20411     -2.76445        -0.014406     -0.023912      0.000365
      9.81452      6.39086      5.52890        -0.013420     -0.028606      0.004717
     12.56849      1.20411      2.76445        -0.012962     -0.026323      0.000071
      7.06056      1.20411      2.76445         0.010647     -0.058958     -0.031970
      9.46320     -1.20411      2.76445        -0.004013      0.034872     -0.022929
     12.21716      3.98264      0.00000         0.012425      0.025227     -0.000408
      6.70924      3.98264      0.00000         0.013306      0.026312      0.000612
      9.46320     -1.20411     -2.76445         0.012033      0.025058      0.004799
      6.70924      3.98264      5.52890         0.013859      0.025265      0.000516
 -----------------------------------------------------------------------------------
    total drift:                               -0.000003     -0.000026     -0.000012
```

## Frequencies at the wave vectors that the supercell holds, in THz

(−0.400, −0.200, −0.400): 1.06 1.26 1.53 1.56 2.46 2.68 2.77 3.66 3.67 4.49 5.55 6.04 11.38 11.40 13.59 15.73 16.04 17.89

(0.200, −0.400, 0.200): 1.08 1.17 2.03 2.23 2.29 2.46 2.63 3.70 3.88 3.90 5.78 5.96 11.63 11.64 15.08 15.47 15.81 17.39
